# A swap for F1-1: BaMgZnCd2O5

Its self-consistent runs, the preliminary ones and those for corrections included. Energies and band edges depend on the cutoff and k-points, and different programs and functionals share no zero. A gap that is reported also takes in k-points off these meshes
| Program | Functional | Cutoff (eV) | Cell | Å³/atom | k-points | Energy (eV) | Band edges on its mesh (eV) | Pressure (GPa) | Largest force (eV/Å) |
| --- | --- | --- | --- | --- | --- | --- | --- | --- | --- |
| Our DFT code | r2scan+rvv10 | 500 | Ba2Mg2Cd4Zn2O10 | 13.489 | 24 | −61187.29159 | 9.8094 10.9290 | −0.042 | 0.0826 |
| Our DFT code | r2scan+rvv10 | 500 | Ba2Mg2Cd4Zn2O10 | 13.478 | 24 | −61187.29322 | 9.8221 10.9363 | −0.000 | 0.0001 |
| Our DFT code | r2scan+rvv10 | 500 | Ba2Mg2Cd4Zn2O10 | 13.478 | 68 | −61187.29347 | 9.8347 10.9363 | 0.000 | 0.0003 |
| Our DFT code | r2scan+rvv10 | 500 | Ba12Zn12Mg12Cd24O60 | 13.478 | 4 | −367123.74267 | 9.7857 10.9273 | 0.001 | 0.0107 |
| Our DFT code | r2scan+rvv10 (spin) | 500 | Ba12Zn12Mg12Cd24O60 | 13.478 | 4 | −367123.74267 | 9.7857 10.9273 | 0.001 | 0.0107 |
| Our DFT code | r2scan+rvv10 | 500 | Ba12Zn12Mg12Cd24O60 | 13.478 | 4 | −367123.74316 | 9.7834 10.9284 | 0.003 | 0.0134 |
| Our DFT code | r2scan+rvv10 (spin) | 500 | Ba12Zn12Mg12Cd24O60 | 13.478 | 4 | −367123.74316 | 9.7834 10.9284 | 0.003 | 0.0134 |
| Our DFT code | r2scan+rvv10 | 500 | Ba12Mg12Cd24Zn12O60 | 13.478 | 4 | −367123.37682 | 9.7977 10.9758 | 0.046 | 0.0049 |
| Our DFT code | r2scan+rvv10 (spin) | 500 | Ba12Mg12Cd24Zn12O60 | 13.478 | 4 | −367123.37682 | 9.7977 10.9758 | 0.046 | 0.0049 |
| Our DFT code | r2scan+rvv10 (spin) | 500 | Ba12Mg12Cd24Zn12O60 | 13.478 | 4 | −367123.37682 | 9.7977 10.9758 | 0.046 | 0.0048 |
| Our DFT code | r2scan+rvv10 | 500 | Ba2Mg2Cd4Zn2O10 | 13.478 | 31 | −61187.29320 | 9.8332 10.9360 | −0.000 | 0.0005 |
| Our DFT code | r2scan+rvv10 | 500 | Ba2Mg2Cd4Zn2O10 | 13.478 | 24 | −61187.29322 | 9.8221 10.9363 |  |  |
| Our DFT code | r2scan+rvv10 | 500 | Ba2Mg2Cd4Zn2O10 | 13.478 | 19 | −61187.29189 | 9.7930 10.9358 | −0.002 | 0.0012 |
| Our DFT code | r2scan+rvv10 | 500 | Ba12Zn12Mg12Cd24O60 | 13.478 | 6 | −367123.75059 | 9.8265 10.9276 | 0.003 | 0.0107 |
| Our DFT code | r2scan+rvv10 | 500 | Ba12Zn12Mg12Cd24O60 | 13.478 | 6 | −367123.75106 | 9.8294 10.9287 | 0.004 | 0.0127 |
| Our DFT code | r2scan+rvv10 | 500 | Ba12Mg12Cd24Zn12O60 | 13.478 | 4 | −367123.75087 | 9.7921 10.9397 | −0.002 | 0.0162 |
